# Thermal expansion and heat capacity: Sn2B2OF8, polymorph S9

The nominal charges in Sn2B2OF8 are Sn +2, B +3, O -2 and F -1.

Thermal expansion and heat capacity of polymorph S9, from harmonic phonons in the learned potential
| At 300 K | Value | Error bar | The bar covers |
| --- | --- | --- | --- |
| Volume expansion, first order (10⁻⁶/K) | 109.4 | ±11.0 | supercell, mesh and strain; the two theories |
| Volume expansion, quasi-harmonic over volume (10⁻⁶/K) | 120.5 | ±11.3 | the two theories; the fit's range |
| Grüneisen parameter, αBV/Cv | 0.70 | ±0.07 | supercell, mesh and strain; the two theories |
| Cp (J/(K mol of atoms)) | 18.49 | ±0.09 | supercell, mesh and strain; the expansion's bar |
| Vibrational entropy (J/(K mol of atoms)) | 23.85 | ±0.02 | supercell, mesh and strain |
| Static bulk modulus (GPa) | 14.1 | ±0.1 | supercell, mesh and strain |
| Bulk modulus, quasi-harmonic over volume (GPa) | 11.2 | ±0.2 | the fit's range |
| Cp (J/(g K)) | 0.563 | ±0.003 | supercell, mesh and strain; the expansion's bar |
| Debye temperature of the hot limit, from the mean square frequency (K) | 989 | not calculated | nothing |

Linear expansion of S9 at 300 K, to first order (10⁻⁶/K)
| Run | Along a | Along b | Along c | Least principal value | Middle | Greatest |
| --- | --- | --- | --- | --- | --- | --- |
| Main | 45.3 | 35.1 | 14.8 | 13.2 | 17.1 | 79.1 |
| Repeated with other settings | 46.2 | 33.4 | 15.6 | 13.6 | 16.6 | 79.2 |

Against temperature
| T (K) | Volume expansion, first order (10⁻⁶/K) | Volume expansion, quasi-harmonic over volume (10⁻⁶/K) | Cp, first order (J/(g K)) | Bulk modulus, quasi-harmonic over volume (GPa) |
| --- | --- | --- | --- | --- |
| 100 | 93.0 | 91.8 | 0.298 | 13.0 |
| 200 | 105.5 | 109.6 | 0.463 | 12.1 |
| 300 | 109.4 | 120.5 | 0.563 | 11.2 |
| 400 | 111.3 | 130.3 | 0.629 | 10.3 |

Sources of the error bar on the first-order volume expansion of S9, added in quadrature
| Source | Arithmetic | Change (10⁻⁶/K) |
| --- | --- | --- |
| supercell, mesh and strain | 109.41 − 109.43 | −0.02 |
| the two theories | 120.47 − 109.43 | 11.04 |

Limits and warnings
No bar covers anharmonicity beyond the quasi-harmonic level or the functional's error.
With the force constants interpolated between the supercell's own wave vectors, S9 has imaginary modes down to 0.30i THz, which are left out of any sum that meets them. At q = (0, 0, −1/2) in the conventional cell's reciprocal axes, interpolation gives 0.30i THz, and a supercell that holds that wave vector gives 0.28 THz. So that mode is an artefact of the interpolation.
In S9 46% of the rms force at 600 K isn't harmonic, so its values at that temperature and above are rough.
No separate long-range electric term is added to the phonons, so the splitting of longitudinal from transverse optical modes is missing at Γ and rough near it.
Values above room temperature assume that the phase survives.

Wall time and hardware
The relaxation and the phonons at rest, under strain and at each volume, with their tests, in the learned potential, for S9 (52 atoms in the cell): 270 s on one H100 and 20 CPU cores, both shared with up to five other calculations.

Further known sources of error: the form of the fit or interpolation.
